# Band alignment by G₀W₀ for S4: Sr2HSN

Its self-consistent runs, the preliminary ones and those for corrections included. Energies and band edges depend on the cutoff and k-points, and different programs and functionals share no zero. A gap that is reported also takes in k-points off these meshes
| Program | Functional | Cutoff (eV) | Cell | Å³/atom | k-points | Energy (eV) | Band edges on its mesh (eV) | Pressure (GPa) | Largest force (eV/Å) |
| --- | --- | --- | --- | --- | --- | --- | --- | --- | --- |
| Our DFT code | r2scan+rvv10 | 500 | Sr4N2H2S2 | 19.283 | 16 | −16840.87494 | 6.2545 9.1340 | −0.253 | 0.0370 |
| Our DFT code | r2scan+rvv10 | 500 | Sr4N2H2S2 | 19.283 | 45 | −16840.87562 | 6.2544 9.1340 | −0.253 | 0.0373 |
| Our DFT code | r2scan+rvv10 | 500 | Sr4N2H2S2 | 19.283 | 16 | −16840.87494 | 6.2545 9.1340 |  |  |
| Our DFT code | r2scan+rvv10 | 500 | H8Sr16S8N8 | 41.841 | 4 | −67359.06721 | 0.9556 3.3259 | −0.605 | 0.0101 |
| Our DFT code | r2scan+rvv10 | 500 | H8Sr16S8N8 | 41.841 | 6 | −67359.08282 | 0.9549 3.3256 | −0.609 | 0.0102 |
| Our DFT code | r2scan+rvv10 | 500 | Sr4N2H2S2 | 19.283 | 30 | −16840.87492 | 6.2545 9.1340 | −0.252 | 0.0372 |
| Our DFT code | r2scan+rvv10 | 500 | S6Sr12N6H6 | 45.547 | 4 | −50518.21808 | 0.3595 2.7218 | −0.493 | 0.0142 |
| Our DFT code | r2scan+rvv10 | 500 | S6Sr12N6H6 | 45.547 | 6 | −50518.23339 | 0.3583 2.7207 | −0.496 | 0.0140 |
| Our DFT code | r2scan+rvv10 | 500 | Sr4N2H2S2 | 19.283 | 33 | −16840.87519 | 6.2545 9.1340 | −0.252 | 0.0374 |
| Our DFT code | r2scan+rvv10 | 500 | H12Sr24S12N12 | 34.322 | 4 | −101040.74569 | 1.9653 4.3756 | −0.542 | 0.2037 |
| Our DFT code | r2scan+rvv10 | 500 | H12Sr24S12N12 | 34.322 | 6 | −101040.76657 | 1.9647 4.3755 | −0.547 | 0.2062 |
| Our DFT code | r2scan+rvv10 | 500 | Sr4N2H2S2 | 19.283 | 16 | −16840.87505 | 6.2547 9.1340 | −0.252 | 0.0373 |
| VASP | r2scan+rvv10 | 600 | Sr4N2H2S2 | 19.283 | 16 | −133.71084 |  | −0.207 | 0.0269 |
